# Phonons of F1-1 in DFT: Ra2HoIn2I13

Calculated with VASP (r²SCAN+rVV10) and phonopy.

## The displacements

| Run | Atom | Displacement (Å) | Energy above the undisplaced cell (meV) | Restoring force over displacement (eV/Å²) | Electronic steps |
| --- | --- | --- | --- | --- | --- |
| 1 | In 1 | 0.0048 −0.0194 0.0004 | 1.73 | 8.350 | 21 |
| 2 | In 1 | −0.0200 −0.0007 0.0000 | 2.04 | 7.344 | 14 |
| 3 | In 1 | 0.0051 0.0052 −0.0186 | 1.49 | 8.959 | 29 |
| 4 | In 2 | 0.0048 −0.0194 0.0004 | 1.57 | 7.321 | 14 |
| 5 | In 2 | −0.0200 −0.0007 0.0000 | 0.98 | 6.368 | 14 |
| 6 | In 2 | 0.0051 0.0052 −0.0186 | 1.63 | 9.997 | 19 |
| 7 | In 3 | 0.0048 −0.0194 0.0004 | 1.63 | 8.783 | 15 |
| 8 | In 3 | −0.0200 −0.0007 0.0000 | 1.86 | 8.062 | 14 |
| 9 | In 3 | 0.0051 0.0052 −0.0186 | 1.95 | 9.662 | 29 |
| 10 | In 4 | 0.0048 −0.0194 0.0004 | 1.43 | 7.465 | 26 |
| 11 | In 4 | −0.0200 −0.0007 0.0000 | 0.94 | 6.457 | 17 |
| 12 | In 4 | 0.0051 0.0052 −0.0186 | 1.61 | 9.045 | 16 |
| 13 | I 5 | 0.0048 −0.0194 0.0004 | 0.98 | 2.378 | 19 |
| 14 | I 5 | −0.0200 −0.0007 0.0000 | 2.31 | 5.696 | 23 |
| 15 | I 5 | 0.0051 0.0052 −0.0186 | 1.05 | 1.588 | 17 |
| 16 | I 6 | 0.0048 −0.0194 0.0004 | 0.82 | 1.808 | 18 |
| 17 | I 6 | −0.0200 −0.0007 0.0000 | 0.49 | 2.882 | 14 |
| 18 | I 6 | 0.0051 0.0052 −0.0186 | 0.52 | 3.273 | 27 |
| 19 | I 7 | 0.0048 −0.0194 0.0004 | 0.15 | 1.619 | 16 |
| 20 | I 7 | −0.0200 −0.0007 0.0000 | 0.75 | 2.724 | 18 |
| 21 | I 7 | 0.0051 0.0052 −0.0186 | 0.46 | 4.448 | 14 |
| 22 | I 8 | 0.0048 −0.0194 0.0004 | 0.41 | 4.184 | 15 |
| 23 | I 8 | −0.0200 −0.0007 0.0000 | 0.88 | 2.217 | 20 |
| 24 | I 8 | 0.0051 0.0052 −0.0186 | 0.64 | 2.501 | 19 |
| 25 | I 9 | 0.0048 −0.0194 0.0004 | 0.94 | 3.069 | 18 |
| 26 | I 9 | −0.0200 −0.0007 0.0000 | 0.11 | 1.669 | 22 |
| 27 | I 9 | 0.0051 0.0052 −0.0186 | 0.69 | 3.274 | 14 |
| 28 | I 10 | 0.0048 −0.0194 0.0004 | 0.16 | 2.157 | 14 |
| 29 | I 10 | −0.0200 −0.0007 0.0000 | −0.07 | 2.355 | 16 |
| 30 | I 10 | 0.0051 0.0052 −0.0186 | 1.00 | 6.698 | 14 |
| 31 | I 11 | 0.0048 −0.0194 0.0004 | 0.41 | 2.608 | 14 |
| 32 | I 11 | −0.0200 −0.0007 0.0000 | 0.44 | 1.151 | 24 |
| 33 | I 11 | 0.0051 0.0052 −0.0186 | 1.00 | 6.294 | 25 |
| 34 | I 12 | 0.0048 −0.0194 0.0004 | −0.12 | 4.542 | 14 |
| 35 | I 12 | −0.0200 −0.0007 0.0000 | 0.46 | 3.675 | 14 |
| 36 | I 12 | 0.0051 0.0052 −0.0186 | −1.12 | 1.085 | 17 |
| 37 | I 13 | 0.0048 −0.0194 0.0004 | 0.38 | 2.631 | 14 |
| 38 | I 13 | −0.0200 −0.0007 0.0000 | 0.16 | 0.956 | 14 |
| 39 | I 13 | 0.0051 0.0052 −0.0186 | 1.39 | 4.647 | 15 |
| 40 | I 14 | 0.0048 −0.0194 0.0004 | 0.37 | 2.818 | 15 |
| 41 | I 14 | −0.0200 −0.0007 0.0000 | 0.94 | 3.666 | 27 |
| 42 | I 14 | 0.0051 0.0052 −0.0186 | 0.36 | 2.458 | 21 |
| 43 | I 15 | 0.0048 −0.0194 0.0004 | 1.11 | 4.228 | 14 |
| 44 | I 15 | −0.0200 −0.0007 0.0000 | 0.51 | 4.007 | 16 |
| 45 | I 15 | 0.0051 0.0052 −0.0186 | 1.09 | 3.021 | 14 |
| 46 | I 16 | 0.0048 −0.0194 0.0004 | 0.48 | 1.545 | 15 |
| 47 | I 16 | −0.0200 −0.0007 0.0000 | 1.48 | 4.506 | 14 |
| 48 | I 16 | 0.0051 0.0052 −0.0186 | −0.21 | 2.162 | 16 |
| 49 | I 17 | 0.0048 −0.0194 0.0004 | 1.07 | 4.614 | 14 |
| 50 | I 17 | −0.0200 −0.0007 0.0000 | 0.06 | 4.709 | 14 |
| 51 | I 17 | 0.0051 0.0052 −0.0186 | 1.71 | 2.383 | 22 |
| 52 | I 18 | 0.0048 −0.0194 0.0004 | 0.41 | 2.527 | 19 |
| 53 | I 18 | −0.0200 −0.0007 0.0000 | 1.52 | 5.225 | 18 |
| 54 | I 18 | 0.0051 0.0052 −0.0186 | 0.52 | 1.517 | 14 |
| 55 | I 19 | 0.0048 −0.0194 0.0004 | 0.69 | 1.933 | 14 |
| 56 | I 19 | −0.0200 −0.0007 0.0000 | 0.74 | 3.663 | 16 |
| 57 | I 19 | 0.0051 0.0052 −0.0186 | 0.91 | 4.782 | 14 |
| 58 | I 20 | 0.0048 −0.0194 0.0004 | 0.30 | 1.811 | 18 |
| 59 | I 20 | −0.0200 −0.0007 0.0000 | 0.62 | 2.219 | 19 |
| 60 | I 20 | 0.0051 0.0052 −0.0186 | 1.06 | 4.474 | 14 |
| 61 | I 21 | 0.0048 −0.0194 0.0004 | 0.73 | 4.354 | 14 |
| 62 | I 21 | −0.0200 −0.0007 0.0000 | 0.38 | 1.929 | 15 |
| 63 | I 21 | 0.0051 0.0052 −0.0186 | 0.52 | 1.995 | 15 |
| 64 | I 22 | 0.0048 −0.0194 0.0004 | 1.09 | 4.288 | 14 |
| 65 | I 22 | −0.0200 −0.0007 0.0000 | 0.05 | 1.360 | 14 |
| 66 | I 22 | 0.0051 0.0052 −0.0186 | 0.46 | 2.706 | 20 |
| 67 | I 23 | 0.0048 −0.0194 0.0004 | 0.01 | 1.523 | 14 |
| 68 | I 23 | −0.0200 −0.0007 0.0000 | 0.17 | 2.390 | 19 |
| 69 | I 23 | 0.0051 0.0052 −0.0186 | 1.87 | 8.872 | 14 |
| 70 | I 24 | 0.0048 −0.0194 0.0004 | 0.68 | 2.459 | 18 |
| 71 | I 24 | −0.0200 −0.0007 0.0000 | 0.14 | 1.234 | 15 |
| 72 | I 24 | 0.0051 0.0052 −0.0186 | 1.33 | 6.271 | 14 |
| 73 | I 25 | 0.0048 −0.0194 0.0004 | 0.46 | 4.813 | 14 |
| 74 | I 25 | −0.0200 −0.0007 0.0000 | 0.48 | 4.259 | 14 |
| 75 | I 25 | 0.0051 0.0052 −0.0186 | 0.13 | 2.286 | 14 |
| 76 | I 26 | 0.0048 −0.0194 0.0004 | 0.05 | 2.828 | 14 |
| 77 | I 26 | −0.0200 −0.0007 0.0000 | 0.22 | 0.954 | 18 |
| 78 | I 26 | 0.0051 0.0052 −0.0186 | 1.08 | 3.431 | 15 |
| 79 | I 27 | 0.0048 −0.0194 0.0004 | 0.43 | 2.654 | 18 |
| 80 | I 27 | −0.0200 −0.0007 0.0000 | 1.16 | 4.548 | 14 |
| 81 | I 27 | 0.0051 0.0052 −0.0186 | 0.04 | 1.709 | 24 |
| 82 | I 28 | 0.0048 −0.0194 0.0004 | 0.90 | 5.425 | 18 |
| 83 | I 28 | −0.0200 −0.0007 0.0000 | 0.14 | 3.955 | 14 |
| 84 | I 28 | 0.0051 0.0052 −0.0186 | 1.11 | 2.601 | 16 |
| 85 | I 29 | 0.0048 −0.0194 0.0004 | 0.23 | 2.100 | 14 |
| 86 | I 29 | −0.0200 −0.0007 0.0000 | 0.57 | 3.728 | 17 |
| 87 | I 29 | 0.0051 0.0052 −0.0186 | 0.73 | 3.257 | 14 |
| 88 | I 30 | 0.0048 −0.0194 0.0004 | 1.20 | 4.309 | 28 |
| 89 | I 30 | −0.0200 −0.0007 0.0000 | 0.78 | 4.403 | 26 |
| 90 | I 30 | 0.0051 0.0052 −0.0186 | 1.10 | 1.620 | 14 |
| 91 | Ho 31 | 0.0048 −0.0194 0.0004 | 1.15 | 6.778 | 19 |
| 92 | Ho 31 | −0.0200 −0.0007 0.0000 | 1.11 | 6.997 | 16 |
| 93 | Ho 31 | 0.0051 0.0052 −0.0186 | 1.66 | 7.614 | 23 |
| 94 | Ho 32 | 0.0048 −0.0194 0.0004 | 1.56 | 6.740 | 16 |
| 95 | Ho 32 | −0.0200 −0.0007 0.0000 | 1.37 | 7.103 | 15 |
| 96 | Ho 32 | 0.0051 0.0052 −0.0186 | 1.83 | 8.202 | 18 |
| 97 | Ra 33 | 0.0048 −0.0194 0.0004 | 1.13 | 2.171 | 14 |
| 98 | Ra 33 | −0.0200 −0.0007 0.0000 | 0.65 | 2.436 | 14 |
| 99 | Ra 33 | 0.0051 0.0052 −0.0186 | 0.86 | 2.959 | 18 |
| 100 | Ra 34 | 0.0048 −0.0194 0.0004 | 0.73 | 2.474 | 16 |
| 101 | Ra 34 | −0.0200 −0.0007 0.0000 | 0.71 | 2.147 | 17 |
| 102 | Ra 34 | 0.0051 0.0052 −0.0186 | 0.26 | 3.416 | 15 |
| 103 | Ra 35 | 0.0048 −0.0194 0.0004 | 0.84 | 2.170 | 14 |
| 104 | Ra 35 | −0.0200 −0.0007 0.0000 | 0.23 | 3.168 | 14 |
| 105 | Ra 35 | 0.0051 0.0052 −0.0186 | −0.01 | 2.466 | 14 |
| 106 | Ra 36 | 0.0048 −0.0194 0.0004 | 0.38 | 2.269 | 14 |
| 107 | Ra 36 | −0.0200 −0.0007 0.0000 | 0.94 | 2.429 | 19 |
| 108 | Ra 36 | 0.0051 0.0052 −0.0186 | 0.18 | 3.093 | 14 |
| 109 | In 1 | −0.0048 0.0194 −0.0004 | 1.60 | 8.383 | 20 |
| 110 | In 1 | 0.0200 0.0007 −0.0000 | 0.90 | 7.403 | 26 |
| 111 | In 1 | −0.0051 −0.0052 0.0186 | 2.18 | 9.369 | 22 |
| 112 | In 2 | −0.0048 0.0194 −0.0004 | 1.31 | 7.152 | 15 |
| 113 | In 2 | 0.0200 0.0007 −0.0000 | 1.52 | 6.166 | 14 |
| 114 | In 2 | −0.0051 −0.0052 0.0186 | 2.25 | 9.628 | 15 |
| 115 | In 3 | −0.0048 0.0194 −0.0004 | 1.79 | 8.473 | 14 |
| 116 | In 3 | 0.0200 0.0007 −0.0000 | 1.35 | 8.022 | 18 |
| 117 | In 3 | −0.0051 −0.0052 0.0186 | 2.20 | 10.574 | 14 |
| 118 | In 4 | −0.0048 0.0194 −0.0004 | 1.54 | 7.352 | 17 |
| 119 | In 4 | 0.0200 0.0007 −0.0000 | 1.64 | 6.316 | 25 |
| 120 | In 4 | −0.0051 −0.0052 0.0186 | 1.93 | 8.828 | 19 |
| 121 | I 5 | −0.0048 0.0194 −0.0004 | −0.03 | 2.364 | 17 |
| 122 | I 5 | 0.0200 0.0007 −0.0000 | 0.01 | 5.881 | 14 |
| 123 | I 5 | −0.0051 −0.0052 0.0186 | −0.40 | 1.592 | 18 |
| 124 | I 6 | −0.0048 0.0194 −0.0004 | −0.10 | 1.799 | 14 |
| 125 | I 6 | 0.0200 0.0007 −0.0000 | 0.70 | 2.924 | 15 |
| 126 | I 6 | −0.0051 −0.0052 0.0186 | 0.77 | 3.239 | 14 |
| 127 | I 7 | −0.0048 0.0194 −0.0004 | 0.42 | 1.695 | 14 |
| 128 | I 7 | 0.0200 0.0007 −0.0000 | 0.33 | 2.704 | 24 |
| 129 | I 7 | −0.0051 −0.0052 0.0186 | 1.34 | 4.742 | 22 |
| 130 | I 8 | −0.0048 0.0194 −0.0004 | 1.20 | 4.015 | 14 |
| 131 | I 8 | 0.0200 0.0007 −0.0000 | −0.07 | 2.382 | 16 |
| 132 | I 8 | −0.0051 −0.0052 0.0186 | 0.40 | 2.730 | 21 |
| 133 | I 9 | −0.0048 0.0194 −0.0004 | 0.29 | 3.113 | 16 |
| 134 | I 9 | 0.0200 0.0007 −0.0000 | 0.56 | 1.662 | 17 |
| 135 | I 9 | −0.0051 −0.0052 0.0186 | 0.61 | 3.197 | 14 |
| 136 | I 10 | −0.0048 0.0194 −0.0004 | 0.54 | 2.074 | 18 |
| 137 | I 10 | 0.0200 0.0007 −0.0000 | 0.98 | 2.324 | 15 |
| 138 | I 10 | −0.0051 −0.0052 0.0186 | 1.58 | 6.261 | 17 |
| 139 | I 11 | −0.0048 0.0194 −0.0004 | 0.64 | 2.605 | 14 |
| 140 | I 11 | 0.0200 0.0007 −0.0000 | −0.00 | 1.181 | 14 |
| 141 | I 11 | −0.0051 −0.0052 0.0186 | 1.50 | 6.661 | 19 |
| 142 | I 12 | −0.0048 0.0194 −0.0004 | 1.86 | 4.346 | 14 |
| 143 | I 12 | 0.0200 0.0007 −0.0000 | 0.99 | 3.604 | 14 |
| 144 | I 12 | −0.0051 −0.0052 0.0186 | 1.57 | 1.103 | 17 |
| 145 | I 13 | −0.0048 0.0194 −0.0004 | 0.63 | 2.604 | 15 |
| 146 | I 13 | 0.0200 0.0007 −0.0000 | 0.23 | 0.972 | 14 |
| 147 | I 13 | −0.0051 −0.0052 0.0186 | 0.44 | 4.568 | 14 |
| 148 | I 14 | −0.0048 0.0194 −0.0004 | 0.68 | 2.686 | 23 |
| 149 | I 14 | 0.0200 0.0007 −0.0000 | 0.54 | 3.670 | 14 |
| 150 | I 14 | −0.0051 −0.0052 0.0186 | 0.63 | 2.531 | 14 |
| 151 | I 15 | −0.0048 0.0194 −0.0004 | 0.62 | 4.335 | 18 |
| 152 | I 15 | 0.0200 0.0007 −0.0000 | 1.01 | 3.938 | 21 |
| 153 | I 15 | −0.0051 −0.0052 0.0186 | 0.13 | 3.070 | 16 |
| 154 | I 16 | −0.0048 0.0194 −0.0004 | 0.08 | 1.602 | 15 |
| 155 | I 16 | 0.0200 0.0007 −0.0000 | 0.34 | 4.647 | 18 |
| 156 | I 16 | −0.0051 −0.0052 0.0186 | 1.08 | 2.185 | 14 |
| 157 | I 17 | −0.0048 0.0194 −0.0004 | 0.64 | 4.723 | 16 |
| 158 | I 17 | 0.0200 0.0007 −0.0000 | 1.82 | 4.777 | 18 |
| 159 | I 17 | −0.0051 −0.0052 0.0186 | −0.77 | 2.319 | 16 |
| 160 | I 18 | −0.0048 0.0194 −0.0004 | 0.61 | 2.517 | 18 |
| 161 | I 18 | 0.0200 0.0007 −0.0000 | 0.60 | 5.500 | 15 |
| 162 | I 18 | −0.0051 −0.0052 0.0186 | 0.09 | 1.554 | 17 |
| 163 | I 19 | −0.0048 0.0194 −0.0004 | 0.07 | 1.904 | 17 |
| 164 | I 19 | 0.0200 0.0007 −0.0000 | 0.73 | 3.685 | 31 |
| 165 | I 19 | −0.0051 −0.0052 0.0186 | 1.03 | 4.714 | 28 |
| 166 | I 20 | −0.0048 0.0194 −0.0004 | 0.41 | 1.865 | 14 |
| 167 | I 20 | 0.0200 0.0007 −0.0000 | 0.28 | 2.246 | 14 |
| 168 | I 20 | −0.0051 −0.0052 0.0186 | 0.80 | 4.612 | 15 |
| 169 | I 21 | −0.0048 0.0194 −0.0004 | 0.98 | 4.185 | 20 |
| 170 | I 21 | 0.0200 0.0007 −0.0000 | 0.46 | 2.021 | 20 |
| 171 | I 21 | −0.0051 −0.0052 0.0186 | 0.26 | 2.050 | 23 |
| 172 | I 22 | −0.0048 0.0194 −0.0004 | 0.64 | 4.372 | 18 |
| 173 | I 22 | 0.0200 0.0007 −0.0000 | 0.48 | 1.351 | 14 |
| 174 | I 22 | −0.0051 −0.0052 0.0186 | 0.74 | 2.603 | 14 |
| 175 | I 23 | −0.0048 0.0194 −0.0004 | 0.58 | 1.551 | 21 |
| 176 | I 23 | 0.0200 0.0007 −0.0000 | 0.80 | 2.358 | 22 |
| 177 | I 23 | −0.0051 −0.0052 0.0186 | 1.56 | 8.246 | 21 |
| 178 | I 24 | −0.0048 0.0194 −0.0004 | 0.31 | 2.410 | 18 |
| 179 | I 24 | 0.0200 0.0007 −0.0000 | 0.35 | 1.270 | 18 |
| 180 | I 24 | −0.0051 −0.0052 0.0186 | 1.20 | 6.547 | 14 |
| 181 | I 25 | −0.0048 0.0194 −0.0004 | 1.45 | 4.715 | 14 |
| 182 | I 25 | 0.0200 0.0007 −0.0000 | 1.21 | 4.190 | 14 |
| 183 | I 25 | −0.0051 −0.0052 0.0186 | 0.78 | 2.292 | 27 |
| 184 | I 26 | −0.0048 0.0194 −0.0004 | 1.06 | 2.798 | 14 |
| 185 | I 26 | 0.0200 0.0007 −0.0000 | 0.17 | 0.974 | 5 |
| 186 | I 26 | −0.0051 −0.0052 0.0186 | 0.27 | 3.450 | 14 |
| 187 | I 27 | −0.0048 0.0194 −0.0004 | 0.64 | 2.749 | 21 |
| 188 | I 27 | 0.0200 0.0007 −0.0000 | 0.64 | 4.371 | 16 |
| 189 | I 27 | −0.0051 −0.0052 0.0186 | 0.67 | 1.866 | 14 |
| 190 | I 28 | −0.0048 0.0194 −0.0004 | 1.33 | 5.674 | 14 |
| 191 | I 28 | 0.0200 0.0007 −0.0000 | 1.41 | 3.915 | 18 |
| 192 | I 28 | −0.0051 −0.0052 0.0186 | −0.07 | 2.513 | 22 |
| 193 | I 29 | −0.0048 0.0194 −0.0004 | 0.62 | 2.170 | 17 |
| 194 | I 29 | 0.0200 0.0007 −0.0000 | 0.92 | 3.802 | 14 |
| 195 | I 29 | −0.0051 −0.0052 0.0186 | 0.56 | 3.227 | 17 |
| 196 | I 30 | −0.0048 0.0194 −0.0004 | 0.58 | 4.606 | 14 |
| 197 | I 30 | 0.0200 0.0007 −0.0000 | 0.96 | 4.327 | 14 |
| 198 | I 30 | −0.0051 −0.0052 0.0186 | −0.46 | 1.570 | 14 |
| 199 | Ho 31 | −0.0048 0.0194 −0.0004 | 1.51 | 6.794 | 16 |
| 200 | Ho 31 | 0.0200 0.0007 −0.0000 | 1.56 | 7.027 | 18 |
| 201 | Ho 31 | −0.0051 −0.0052 0.0186 | 1.41 | 7.599 | 18 |
| 202 | Ho 32 | −0.0048 0.0194 −0.0004 | 1.17 | 6.682 | 18 |
| 203 | Ho 32 | 0.0200 0.0007 −0.0000 | 1.45 | 7.165 | 14 |
| 204 | Ho 32 | −0.0051 −0.0052 0.0186 | 1.46 | 8.253 | 14 |
| 205 | Ra 33 | −0.0048 0.0194 −0.0004 | −0.26 | 2.201 | 18 |
| 206 | Ra 33 | 0.0200 0.0007 −0.0000 | 0.33 | 2.568 | 16 |
| 207 | Ra 33 | −0.0051 −0.0052 0.0186 | 0.35 | 3.043 | 21 |
| 208 | Ra 34 | −0.0048 0.0194 −0.0004 | 0.24 | 2.331 | 14 |
| 209 | Ra 34 | 0.0200 0.0007 −0.0000 | 0.18 | 2.262 | 16 |
| 210 | Ra 34 | −0.0051 −0.0052 0.0186 | 0.93 | 3.092 | 14 |
| 211 | Ra 35 | −0.0048 0.0194 −0.0004 | 0.02 | 2.260 | 15 |
| 212 | Ra 35 | 0.0200 0.0007 −0.0000 | 0.99 | 3.240 | 18 |
| 213 | Ra 35 | −0.0051 −0.0052 0.0186 | 0.87 | 2.499 | 15 |
| 214 | Ra 36 | −0.0048 0.0194 −0.0004 | 0.50 | 2.242 | 14 |
| 215 | Ra 36 | 0.0200 0.0007 −0.0000 | 0.03 | 2.441 | 24 |
| 216 | Ra 36 | −0.0051 −0.0052 0.0186 | 1.04 | 3.126 | 21 |

## The run that the report quotes

```
DAV:  13    -0.108927321317E+04   -0.12433E-04   -0.71194E-05   696   0.421E-02    0.182E-01
DAV:  14    -0.108927320983E+04    0.33484E-05   -0.78936E-06   360   0.312E-02    0.169E-01
DAV:  15    -0.108927320818E+04    0.16411E-05   -0.32572E-06   312   0.174E-02    0.160E-01
DAV:  16    -0.108927320625E+04    0.19345E-05   -0.21695E-06   312   0.208E-02    0.151E-01
DAV:  17    -0.108927319093E+04    0.15325E-04   -0.61308E-05   648   0.435E-02    0.405E-02
DAV:  18    -0.108927319317E+04   -0.22443E-05   -0.19510E-05   576   0.311E-02    0.392E-02
DAV:  19    -0.108927319366E+04   -0.48832E-06   -0.67820E-07   288   0.116E-02
   1 F= -.10892732E+04 E0= -.10892732E+04  d E =-.455441E-29
```

```
  FREE ENERGIE OF THE ION-ELECTRON SYSTEM (eV)
  ---------------------------------------------------
  free  energy   TOTEN  =     -1089.27319366 eV

  energy  without entropy=    -1089.27319366  energy(sigma->0) =    -1089.27319366
 POSITION                                       TOTAL-FORCE (eV/Angst)
 -----------------------------------------------------------------------------------
      0.77049     -6.07033     -7.41879         0.031239      0.010305     -0.009746
      4.79923     -4.90722    -12.32200        -0.053755     -0.013490      0.176808
     -8.64933     -2.88860     -0.63549         0.012125      0.002070     -0.001689
     -3.85668     -1.40896     -5.58815        -0.017593     -0.009268     -0.017340
     -5.94703     -3.18786     -5.51651         0.057480      0.041716      0.067140
      0.12246      0.27269     -5.84670        -0.006368      0.021416     -0.001091
     -4.60837     -7.35548     -8.08158         0.009912     -0.003293     -0.020164
     -7.42579     -7.18691     -4.82148         0.020630     -0.013443      0.011272
      2.52284      0.11467     -9.21205        -0.011616      0.014114      0.003364
     -0.35173     -7.38416     -5.29505        -0.027927     -0.021663     -0.027257
      1.34039     -7.39818     -1.26302         0.016617      0.051880     -0.107612
      1.96099     -3.67812     -6.87814        -0.011653     -0.057273     -0.090551
     -6.64075     -3.96542     -9.98248        -0.000428     -0.057208     -0.069872
     -7.22903      0.86287     -5.15964         0.009545     -0.006292     -0.004742
      2.59451     -7.78355     -8.66233        -0.010783      0.011388      0.028591
      0.53102     -2.21791     -2.30341         0.027904      0.016437     -0.023231
     -1.78777     -3.32147     -5.78194        -0.044041     -0.001767      0.053622
      2.72822     -6.70327    -12.61832         0.045133      0.016568      0.017856
     -2.91355     -3.13858    -11.62018        -0.002021      0.015521     -0.000502
     -3.25216     -3.84032     -1.97610         0.008406     -0.000940      0.009433
     -1.37818      0.64235    -11.66220        -0.000748     -0.005016      0.006921
     -4.29508     -7.87001     -1.71219        -0.011591      0.008082     -0.012887
     -5.85689      0.00281    -11.71009        -0.015130     -0.019329     -0.003089
     -3.74628     -0.18969     -8.04994        -0.004091      0.008512      0.007184
     -7.20548     -0.62261     -0.91000        -0.016889     -0.031250     -0.031036
     -3.44396      0.12258     -3.40591         0.001933     -0.024859      0.016833
      1.40587     -2.40526    -12.05130         0.012998     -0.003348     -0.015446
     -7.21957     -4.91111     -1.83739        -0.030016     -0.018282      0.017630
     -0.95342     -5.56577     -9.46457        -0.009620     -0.011982     -0.000760
     -4.39862     -7.04627    -12.35051        -0.000672      0.015621      0.039618
     -6.53038     -9.22134     -6.84764        -0.007635     -0.012367     -0.003519
     -4.79942     -5.49171      0.03528         0.000413      0.011310      0.013933
     -3.84852     -6.18347     -4.84287         0.006759      0.039136      0.024456
     -7.25329     -9.94726     -2.43328         0.021877      0.007943     -0.012852
      2.11135      1.30911    -12.62364        -0.023320      0.017526     -0.025801
     -0.59303     -1.88764     -8.97150         0.022921      0.001525     -0.015474
 -----------------------------------------------------------------------------------
    total drift:                               -0.002328      0.000191      0.000182
```

Further known sources of error: the phonons' missing dipole–dipole term.
